# Molecular dynamics: survival, melting and thermal motion: La4Pr3Mo4O24, polymorph S79

The nominal charges in La4Pr3Mo4O24 are La +3, Pr +4, Mo +6 and O -2.

Heating polymorph S79 at 20 K/ps and zero pressure in the learned potential (280 atoms, classical nuclei, and no surface, so a crystal superheats); ± is the standard error over runs, or half the step between readings if larger
run   mean order stays under 0.25 (K)  all atoms flow (K)  run ended (K)
1     2200                             2200                2400, flowing
2     2040                             2080                2280, flowing
3     2160                             2240                2440, flowing
mean  2133 ± 48                        2173 ± 48

The melt less the crystal, both at 1560 K; ± is from five blocks of 8 ps in all, doubled for their correlation, and leaves out slower swings of the melt, which may not have settled in so short a run
enthalpy, the heat of melting (meV/atom)  64 ± 19
change of volume (Å³/atom)                1.05 ± 0.22

A slab of the crystal beside its melt, which began as a third of the box, 40 ps at each temperature after 4 ps of settling; the rise is between the run's first and last 6 ps, so it misses what melted sooner and can be small where the slab has gone; ± is from the enthalpy's scatter, allowing for its correlation; only growth shows that a run is below the melting point, since a slab can stand this long above it
T (K)  enthalpy's rise (% of the heat of melting)  slab's atoms still in place, steadiest element (%)  melt on the lattice (%)
1250   -46 ± 9                                     100                                                 5 to 13
1410   -13 ± 12                                    97                                                  6 to 6
1570   -5 ± 10                                     85                                                  5 to 8
1720   60 ± 14                                     38                                                  6 to 4
1880   58 ± 14                                     14                                                  7 to 5
2040   43 ± 19                                     4                                                   4 to 5

Fixed temperatures, 50 ps each; ± is from five blocks; the enthalpy is from the crystal at rest; order is 1 at rest, and falls to 0 in a liquid but also where whole layers slide or groups turn; moves are over the last 40 ps, after settling; relaxed is the last frame at 0 K against the start
T set (K)  found (K)  enthalpy (meV/atom)  V (Å³/atom)     mean order  elements' order  atoms beyond 2 Å, 6 Å (%)  relaxed (meV/atom)
300        293        75.3 ± 0.4           14.013 ± 0.011  0.95        0.94 to 0.99     0, 0                       -1.3
625        636        168.5 ± 1.1          14.189 ± 0.008  0.88        0.84 to 0.97     0, 0                       0.8
950        950        257.9 ± 3.1          14.352 ± 0.019  0.83        0.79 to 0.95     0, 0                       2.1
1250       1247       345.4 ± 4.3          14.564 ± 0.022  0.75        0.69 to 0.91     5, 0                       3.3
1575       1591       458.4 ± 3.2          14.836 ± 0.021  0.55        0.43 to 0.82     36, 1                      28.4

Straight lines through the runs set at 300 and 625 K, against the temperatures found
volume expansion (10⁻⁶/K)  37 ± 3
heat capacity (k/atom)     3.15 ± 0.04

Motion with no defects put in: the thermal factor B at 300 K, which is 8π² times an atom's variance along one direction, among those that kept to one site; and the moves from start to end of 40 ps at 1575 K; D is an upper limit where under two atoms went 6 Å
element  B (Å²)       atoms in B  atoms beyond 2 Å  beyond 6 Å  D (cm²/s)
O        0.92 ± 0.06  192         102 of 192        2           2.63e-6 ± 2.65e-7
Mo       0.40 ± 0.02  32          0 of 32           0           not resolved
La       0.44 ± 0.03  32          0 of 32           0           not resolved
Pr       0.39 ± 0.03  24          0 of 24           0           not resolved

Configurations for which the potential warned that its answers are less reliable, which the errors here leave out
in                              share (%)
the heating                     50
the runs beside the melt        90
the runs at fixed temperatures  48

Wall time and hardware
Molecular dynamics (heating, beside the melt, fixed temperatures, the melt) in the learned potential, 280 to 840 atoms, 586805 configurations: 1475 s on one NVIDIA H100
